# A shear to the peak of the stress for S1: EuAs3W3O18

Its self-consistent runs, the preliminary ones and those for corrections included. Energies and band edges depend on the program, functional, cutoff and k-points. A gap that is reported also takes in k-points off these meshes. This build of our DFT code has its own zero of energy, so its totals and levels can't be compared with an earlier build's, and its gaps can differ too
| Program | Functional | Cutoff (eV) | Cell | Å³/atom | k-points | Energy (eV) | Band edges on its mesh (eV) | Pressure (GPa) | Largest force (eV/Å) |
| --- | --- | --- | --- | --- | --- | --- | --- | --- | --- |
| Our DFT code | r2scan+rvv10 (spin) | 500 | Eu2W6As6O36 | 13.153 | 8 | −401.52875 | −7.2173 −6.5106 | −0.335 | 0.1874 |
| Our DFT code | r2scan+rvv10 (spin) | 500 | Eu2W6As6O36 | 13.165 | 12 | −401.53584 | −7.2193 −6.5073 | −0.004 | 0.0067 |
| Our DFT code | r2scan+rvv10 (spin) | 500 | Eu2W6As6O36 | 13.165 | 26 | −401.53584 | −7.2193 −6.5071 | −0.004 | 0.0067 |
| Our DFT code | r2scan+rvv10 (spin) | 500 | Eu2W6As6O36 | 13.165 | 23 | −401.53584 | −7.2193 −6.5071 | −0.004 | 0.0068 |
| Our DFT code | r2scan+rvv10 (spin) | 500 | Eu2W6As6O36 | 13.165 | 31 | −401.52018 | −7.2189 −6.5088 | −0.008 | 0.0006 |
| Our DFT code | r2scan+rvv10 (spin) | 500 | Eu2W6As6O36 | 13.297 | 31 | −401.47572 | −7.2269 −6.5354 | −0.969 | 0.0011 |
| Our DFT code | r2scan+rvv10 (spin) | 500 | Eu2W6As6O36 | 13.297 | 31 | −401.49274 | −7.2599 −6.5877 | −0.702 | 0.0010 |
| Our DFT code | r2scan+rvv10 (spin) | 500 | Eu2W6As6O36 | 13.297 | 31 | −401.49136 | −7.2399 −6.5756 | −0.734 | 0.0011 |
| Our DFT code | r2scan+rvv10 (spin) | 500 | Eu2W6As6O36 | 13.165 | 31 | −401.51213 | −7.2200 −6.5090 | −0.011 | 0.0005 |
| Our DFT code | r2scan+rvv10 (spin) | 500 | Eu2W6As6O36 | 13.165 | 31 | −401.51222 | −7.2169 −6.5250 | −0.115 | 0.0021 |
| Our DFT code | r2scan+rvv10 (spin) | 500 | Eu2W6As6O36 | 13.165 | 31 | −401.52025 | −7.2189 −6.5084 | −0.000 | 0.0008 |
| Our DFT code | r2scan+rvv10 (spin) | 500 | Eu2W6As6O36 | 13.164 | 31 | −401.28842 | −7.2073 −6.5162 | 0.153 | 0.0013 |
| Our DFT code | r2scan+rvv10 (spin) | 500 | Eu2W6As6O36 | 13.198 | 31 | −401.30923 | −7.2525 −6.4983 | 0.024 | 0.0008 |
| Our DFT code | r2scan+rvv10 (spin) | 500 | Eu2W6As6O36 | 13.231 | 31 | −401.30942 | −7.2627 −6.5009 | −0.066 | 0.0009 |
| Our DFT code | r2scan+rvv10 (spin) | 500 | Eu2W6As6O36 | 13.211 | 31 | −401.31043 | −7.2571 −6.4985 | −0.006 | 0.0010 |
| Our DFT code | r2scan+rvv10 (spin) | 500 | Eu2W6As6O36 | 13.273 | 31 | −400.69743 | −7.2632 −6.4949 | 0.200 | 0.0019 |
| Our DFT code | r2scan+rvv10 (spin) | 500 | Eu2W6As6O36 | 13.338 | 31 | −400.71660 | −7.2829 −6.4981 | 0.028 | 0.0016 |
| Our DFT code | r2scan+rvv10 (spin) | 500 | Eu2W6As6O36 | 13.465 | 31 | −399.89613 | −7.2976 −6.5456 | −0.007 | 0.0084 |
| Our DFT code | r2scan+rvv10 (spin) | 500 | Eu2W6As6O36 | 13.471 | 31 | −399.89838 | −7.2989 −6.5442 | 0.003 | 0.0071 |
| Our DFT code | r2scan+rvv10 (spin) | 500 | Eu2W6As6O36 | 13.603 | 31 | −398.88007 | −7.3029 −6.6299 | −0.067 | 0.0103 |
| Our DFT code | r2scan+rvv10 (spin) | 500 | Eu2W6As6O36 | 13.588 | 31 | −398.86812 | −7.3020 −6.6260 | 0.046 | 0.0053 |
| Our DFT code | r2scan+rvv10 (spin) | 500 | Eu2W6As6O36 | 13.595 | 31 | −398.86283 | −7.3026 −6.6272 | 0.021 | 0.0048 |
| Our DFT code | r2scan+rvv10 (spin) | 500 | Eu2W6As6O36 | 13.719 | 31 | −397.78313 | −7.2613 −6.6763 | −0.119 | 0.0096 |
| Our DFT code | r2scan+rvv10 (spin) | 500 | Eu2W6As6O36 | 13.686 | 31 | −397.78718 | −7.2541 −6.6640 | 0.021 | 0.0055 |
| Our DFT code | r2scan+rvv10 (spin) | 500 | Eu2W6As6O36 | 13.676 | 31 | −397.78976 | −7.2499 −6.6594 | 0.044 | 0.0040 |
| Our DFT code | r2scan+rvv10 (spin) | 500 | Eu2W6As6O36 | 13.533 | 31 | −399.40036 | −7.3045 −6.5864 | −0.007 | 0.0078 |
| Our DFT code | r2scan+rvv10 (spin) | 500 | Eu2W6As6O36 | 13.529 | 31 | −399.40101 | −7.3039 −6.5844 | −0.002 | 0.0067 |
| Our DFT code | r2scan+rvv10 (spin) | 500 | Eu2W6As6O36 | 13.636 | 31 | −398.31689 | −7.2796 −6.6466 | 0.130 | 0.0045 |
| Our DFT code | r2scan+rvv10 (spin) | 500 | Eu2W6As6O36 | 13.668 | 31 | −398.31909 | −7.2826 −6.6575 | 0.020 | 0.0081 |
| Our DFT code | r2scan+rvv10 (spin) | 500 | Eu2W6As6O36 | 13.562 | 31 | −399.13516 | −7.3054 −6.6078 | −0.000 | 0.0091 |
